# A search under pressure: Si3Ge3C10Se2S2N20F20

DFT here is VASP in r²SCAN+rVV10.

Se at 20 GPa, as DFT relaxed it:
P3221; a 3.567, b 3.567, c 5.105, α 90.0, β 90.0, γ 120.0
Se 3a 0.279 0.279 0.000
Se has 6 neighbours at 2.42–2.82 Å.

VASP's OSZICAR for Se at 20 GPa, and the stress from its OUTCAR, to which the script adds a correction for the finite basis (the Pulay stress):
       N       E                     dE             d eps       ncg     rms          rms(c)
DAV:   1    -0.415500882971E+02   -0.41550E+02   -0.26618E-01  5152   0.325E+00    0.238E-01
DAV:   2    -0.415523139515E+02   -0.22257E-02   -0.13732E-02  5904   0.603E-01    0.176E-01
DAV:   3    -0.415525289000E+02   -0.21495E-03   -0.93252E-04  5296   0.203E-01    0.209E-02
DAV:   4    -0.415525119437E+02    0.16956E-04   -0.88598E-05  5784   0.453E-02    0.131E-02
DAV:   5    -0.415525084064E+02    0.35373E-05   -0.85139E-06  5488   0.189E-02    0.451E-03
DAV:   6    -0.415525080089E+02    0.39756E-06   -0.16223E-06  4840   0.615E-03
   1 F= -.41552508E+02 E0= -.41552508E+02  d E =-.276727E-07
  in kB     199.46704   199.46704   201.75805    -0.00000     0.00000    -0.00000
  external pressure =      200.23 kB  Pullay stress =        0.00 kB

GeF4 at 20 GPa, as DFT relaxed it:
I4/mmm; a 3.645, b 3.645, c 6.759, α 90.0, β 90.0, γ 90.0
Ge 2a 0.000 0.000 0.000
F 4e 0.500 0.500 0.751
F 4c 0.500 0.000 0.000
Ge has 6 F at 1.69–1.82 Å.

VASP's OSZICAR for GeF4 at 20 GPa, and the stress from its OUTCAR, to which the script adds a correction for the finite basis (the Pulay stress):
       N       E                     dE             d eps       ncg     rms          rms(c)
DAV:   1    -0.369061215441E+02   -0.36906E+02   -0.90139E-01  4712   0.183E+01    0.162E+00
DAV:   2    -0.369048729911E+02    0.12486E-02   -0.90665E-02  5488   0.357E+00    0.147E+00
DAV:   3    -0.369042506025E+02    0.62239E-03   -0.58803E-03  5088   0.913E-01    0.618E-01
DAV:   4    -0.369042784328E+02   -0.27830E-04   -0.96400E-04  5104   0.469E-01    0.197E-01
DAV:   5    -0.369043031481E+02   -0.24715E-04   -0.12494E-04  6048   0.214E-01    0.701E-02
DAV:   6    -0.369043114431E+02   -0.82950E-05   -0.48051E-05  6120   0.123E-01    0.313E-02
DAV:   7    -0.369043134819E+02   -0.20388E-05   -0.15289E-05  4608   0.487E-02    0.146E-02
DAV:   8    -0.369043142439E+02   -0.76203E-06   -0.58927E-07  2544   0.150E-02
   1 F= -.36904314E+02 E0= -.36904314E+02  d E =-.252896E-15
  in kB     195.98854   195.98854   194.38180     0.00000    -0.00000     0.00000
  external pressure =      195.45 kB  Pullay stress =        0.00 kB

GeS2 at 20 GPa, as DFT relaxed it:
P-3m1; a 3.271, b 3.271, c 5.014, α 90.0, β 90.0, γ 120.0
Ge 1a 0.000 0.000 0.000
S 2d 0.333 0.667 0.728
Ge has 6 neighbours at 2.33 Å; S has 3 neighbours at 2.33 Å.

VASP's OSZICAR for GeS2 at 20 GPa, and the stress from its OUTCAR, to which the script adds a correction for the finite basis (the Pulay stress):
       N       E                     dE             d eps       ncg     rms          rms(c)
DAV:   1    -0.293794814421E+02   -0.29379E+02   -0.73325E-01  8368   0.763E+00    0.143E+00
DAV:   2    -0.293829363014E+02   -0.34549E-02   -0.48649E-02 10192   0.223E+00    0.116E+00
DAV:   3    -0.293842934255E+02   -0.13571E-02   -0.42091E-03  9884   0.958E-01    0.197E-01
DAV:   4    -0.293842909818E+02    0.24438E-05   -0.46716E-04  9520   0.314E-01    0.581E-02
DAV:   5    -0.293842872049E+02    0.37769E-05   -0.53978E-05 11224   0.754E-02    0.197E-02
DAV:   6    -0.293842893342E+02   -0.21293E-05   -0.47197E-06  9320   0.183E-02    0.150E-02
DAV:   7    -0.293842886493E+02    0.68490E-06   -0.20562E-07  4440   0.481E-03
   1 F= -.29384289E+02 E0= -.29384023E+02  d E =-.531975E-03
  in kB     196.35372   196.35372   196.55288    -0.00000     0.00000     0.00000
  external pressure =      196.42 kB  Pullay stress =        0.00 kB

SiF4 at 20 GPa, as DFT relaxed it:
Cmce; a 4.927, b 8.258, c 4.051, α 90.0, β 90.0, γ 90.0
Si 4b 0.000 0.000 0.500
F 8f 0.500 0.658 0.283
F 8e 0.750 0.083 0.750
Si has 6 F at 1.57–1.74 Å.

VASP's OSZICAR for SiF4 at 20 GPa, and the stress from its OUTCAR, to which the script adds a correction for the finite basis (the Pulay stress):
       N       E                     dE             d eps       ncg     rms          rms(c)
DAV:   1    -0.715748965436E+02   -0.71575E+02   -0.15759E+00  6952   0.171E+01    0.220E+00
DAV:   2    -0.715615095072E+02    0.13387E-01   -0.68238E-02  7896   0.329E+00    0.221E+00
DAV:   3    -0.715582246956E+02    0.32848E-02   -0.94324E-03  8008   0.811E-01    0.107E+00
DAV:   4    -0.715578677498E+02    0.35695E-03   -0.12844E-03  8304   0.494E-01    0.229E-01
DAV:   5    -0.715578383913E+02    0.29359E-04   -0.18125E-04  7904   0.110E-01    0.492E-02
DAV:   6    -0.715578467796E+02   -0.83883E-05   -0.15843E-05  6736   0.497E-02    0.176E-02
DAV:   7    -0.715578471449E+02   -0.36533E-06   -0.20582E-06  4000   0.261E-02
   1 F= -.71557847E+02 E0= -.71557847E+02  d E =-.919372E-23
  in kB     193.08923   192.76363   193.13234     0.00000    -0.00000     0.00000
  external pressure =      193.00 kB  Pullay stress =        0.00 kB

N at 20 GPa, as DFT relaxed it:
R-3c; a 7.389, b 7.389, c 10.403, α 90.0, β 90.0, γ 120.0
N 36f 0.462 0.397 0.118
N 12c 0.333 0.667 0.614
N–N contacts of 1.09 Å.

VASP's OSZICAR for N at 20 GPa, and the stress from its OUTCAR, to which the script adds a correction for the finite basis (the Pulay stress):
       N       E                     dE             d eps       ncg     rms          rms(c)
DAV:   1    -0.139744598396E+03   -0.13974E+03   -0.28679E+00  4819   0.219E+01    0.122E+00
DAV:   2    -0.139743277016E+03    0.13214E-02   -0.97870E-02  5128   0.200E+00    0.669E-01
DAV:   3    -0.139742955212E+03    0.32180E-03   -0.88524E-03  6011   0.747E-01    0.157E-01
DAV:   4    -0.139743085398E+03   -0.13019E-03   -0.14936E-04  5784   0.100E-01    0.398E-02
DAV:   5    -0.139743091269E+03   -0.58707E-05   -0.55100E-05  5488   0.442E-02    0.600E-03
DAV:   6    -0.139743091554E+03   -0.28504E-06   -0.13476E-06  2432   0.134E-02
   1 F= -.13974309E+03 E0= -.13974309E+03  d E =-.881594E-12
  in kB     196.00510   196.00510   197.47065     0.00000     0.00000     0.00000
  external pressure =      196.49 kB  Pullay stress =        0.00 kB

C at 20 GPa, as DFT relaxed it:
P63/mmc; a 2.422, b 2.422, c 5.595, α 90.0, β 90.0, γ 120.0
C 2b 0.000 0.000 0.750
C 2d 0.333 0.667 0.750
C has 3 neighbours at 1.40 Å.

VASP's OSZICAR for C at 20 GPa, and the stress from its OUTCAR, to which the script adds a correction for the finite basis (the Pulay stress):
       N       E                     dE             d eps       ncg     rms          rms(c)
DAV:   1    -0.392098187804E+02   -0.39210E+02   -0.57329E-01  7144   0.929E+00    0.524E-01
DAV:   2    -0.392084177625E+02    0.14010E-02   -0.78319E-03  7776   0.682E-01    0.311E-01
DAV:   3    -0.392081825093E+02    0.23525E-03   -0.89607E-04  8264   0.279E-01    0.414E-02
DAV:   4    -0.392081906301E+02   -0.81209E-05   -0.32669E-05  8080   0.427E-02    0.124E-02
DAV:   5    -0.392081898614E+02    0.76872E-06   -0.14207E-06  7208   0.104E-02
   1 F= -.39208190E+02 E0= -.39207662E+02  d E =-.105585E-02
  in kB     198.86863   198.86863   192.89397     0.00000     0.00000     0.00000
  external pressure =      196.88 kB  Pullay stress =        0.00 kB
